# A search for the first reaction for F1-1: CoRe6Au

Its self-consistent runs, the preliminary ones and those for corrections included. Energies and band edges depend on the cutoff and k-points, and different programs and functionals share no zero
| Program | Functional | Cutoff (eV) | Cell | Å³/atom | k-points | Energy (eV) | Pressure (GPa) | Largest force (eV/Å) |
| --- | --- | --- | --- | --- | --- | --- | --- | --- |
| VASP | r2scan+rvv10 (spin) | 500 | Co2Re6 | 13.645 | 12 | −350.87484 |  | 0.1345 |
| VASP | r2scan+rvv10 (spin) | 600 | Co2Re6 | 13.424 | 12 | −351.04934 | −0.099 | 0.0003 |
| VASP | r2scan+rvv10 | 500 | Co2Re6 | 13.424 | 35 | −350.93971 |  | 0.0407 |
| VASP | r2scan+rvv10 (spin) | 500 | Co2Re6 | 13.424 | 35 | −350.93971 |  | 0.0325 |
| VASP | r2scan+rvv10 (spin) | 500 | Co2Re6 | 13.424 | 35 | −350.93977 |  | 0.0294 |
| VASP | r2scan+rvv10 (spin) | 500 | Co2Re6 | 13.424 | 35 | −350.93970 |  | 0.0362 |
| VASP | r2scan+rvv10 (spin) | 500 | Co4Re12 | 13.424 | 46 | −701.87862 |  | 0.0332 |
| VASP | r2scan+rvv10 (spin) | 600 | Co2Re6 | 13.424 | 50 | −351.08145 | −0.298 | 0.0202 |
| VASP | r2scan+rvv10 (spin) | 600 | Co2Re6 | 13.424 | 50 | −351.08145 | −0.238 | 0.0220 |
| VASP | r2scan+rvv10 (spin) | 500 | Re6Pt2 | 14.660 | 12 | −427.39037 |  | 0.0622 |
| VASP | r2scan+rvv10 | 600 | Re6Pt2 | 14.602 | 12 | −427.47050 | 0.057 | 0.0074 |
| VASP | r2scan+rvv10 (spin) | 500 | Re6Pt2 | 14.602 | 28 | −427.40082 |  | 0.0908 |
| VASP | r2scan+rvv10 | 500 | Re6Pt2 | 14.602 | 28 | −427.40083 |  | 0.0909 |
| VASP | r2scan+rvv10 | 600 | Re6Pt2 | 14.602 | 40 | −427.47310 | 0.027 | 0.1440 |
| VASP | r2scan+rvv10 | 600 | Re6Pt2 | 14.587 | 40 | −427.47575 | 0.044 | 0.0309 |
